# Tests for magnetic moments: Si4SnPbO12

The nominal charges in Si4SnPbO12 are Si +4, Sn +4, Pb +4 and O -2.

Our DFT code, spin-polarised r²SCAN, polymorph F2 (state F2-1), seeded moments: parallel (some lines and columns)
Crystal: 36 atoms, lattice volume = 442.526 Å³
Starting moments: Σ|m| = 36 μB on 36 of 36 sites
SCF iter   1: F=-54681.577056 eV  dr2=5.21e1  M=0.000 μB ∫|m|=3.332 μB
SCF iter   2: F=-54697.934549 eV  dr2=1.48e1  M=0.000 μB ∫|m|=2.261 μB
SCF iter  10: F=-54702.368551 eV  dr2=1.78e-5  M=0.000 μB ∫|m|=0.040 μB
SCF iter  18: F=-54702.368619 eV  dr2=8.72e-12  M=0.000 μB ∫|m|=0.000 μB
SCF converged after 18 iterations
Magnetization: 0.0000 μB (116.0000 up, 116.0000 down)
Absolute magnetization: 0.0000 μB (∫|ρ↑−ρ↓|, with the PAW one-centre terms)
E sigma→0 (E₀):  -54702.368619 eV

Our DFT code, spin-polarised r²SCAN, polymorph F2 (state F2-1), seeded moments: opposed 1 (some lines and columns)
Crystal: 36 atoms, lattice volume = 442.526 Å³
Starting moments: Σ|m| = 36 μB on 36 of 36 sites
SCF iter   1: F=-54680.985833 eV  dr2=5.12e1  M=0.000 μB ∫|m|=5.848 μB
SCF iter   2: F=-54697.308647 eV  dr2=1.46e1  M=0.000 μB ∫|m|=4.810 μB
SCF iter  10: F=-54702.368499 eV  dr2=1.63e-5  M=0.000 μB ∫|m|=0.049 μB
SCF iter  19: F=-54702.368619 eV  dr2=5.79e-12  M=0.000 μB ∫|m|=0.000 μB
SCF converged after 19 iterations
Magnetization: 0.0000 μB (116.0000 up, 116.0000 down)
Absolute magnetization: 0.0000 μB (∫|ρ↑−ρ↓|, with the PAW one-centre terms)
E sigma→0 (E₀):  -54702.368619 eV

Our DFT code, spin-polarised r²SCAN, polymorph F2 (state F2-1), seeded moments: opposed 2 (some lines and columns)
Crystal: 36 atoms, lattice volume = 442.526 Å³
Starting moments: Σ|m| = 36 μB on 36 of 36 sites
SCF iter   1: F=-54681.128881 eV  dr2=5.12e1  M=0.000 μB ∫|m|=5.490 μB
SCF iter   2: F=-54697.370303 eV  dr2=1.46e1  M=0.000 μB ∫|m|=4.517 μB
SCF iter  10: F=-54702.368398 eV  dr2=1.53e-5  M=0.000 μB ∫|m|=0.065 μB
SCF iter  19: F=-54702.368619 eV  dr2=9.48e-12  M=0.000 μB ∫|m|=0.000 μB
SCF converged after 19 iterations
Magnetization: 0.0000 μB (116.0000 up, 116.0000 down)
Absolute magnetization: 0.0000 μB (∫|ρ↑−ρ↓|, with the PAW one-centre terms)
E sigma→0 (E₀):  -54702.368619 eV

Our DFT code, spin-polarised r²SCAN, polymorph F3 (state F3-2), seeded moments: parallel (some lines and columns)
Crystal: 36 atoms, lattice volume = 442.134 Å³
Starting moments: Σ|m| = 36 μB on 36 of 36 sites
SCF iter   1: F=-54681.284186 eV  dr2=5.24e1  M=0.000 μB ∫|m|=3.331 μB
SCF iter   2: F=-54697.758104 eV  dr2=1.48e1  M=0.000 μB ∫|m|=2.262 μB
SCF iter  10: F=-54702.191593 eV  dr2=1.74e-5  M=0.000 μB ∫|m|=0.048 μB
SCF iter  18: F=-54702.191682 eV  dr2=8.80e-12  M=0.000 μB ∫|m|=0.000 μB
SCF converged after 18 iterations
Magnetization: 0.0000 μB (116.0000 up, 116.0000 down)
Absolute magnetization: 0.0000 μB (∫|ρ↑−ρ↓|, with the PAW one-centre terms)
E sigma→0 (E₀):  -54702.191682 eV

Our DFT code, spin-polarised r²SCAN, polymorph F3 (state F3-2), seeded moments: opposed 1 (some lines and columns)
Crystal: 36 atoms, lattice volume = 442.134 Å³
Starting moments: Σ|m| = 36 μB on 36 of 36 sites
SCF iter   1: F=-54680.698174 eV  dr2=5.14e1  M=0.000 μB ∫|m|=6.053 μB
SCF iter   2: F=-54697.115028 eV  dr2=1.46e1  M=0.000 μB ∫|m|=4.995 μB
SCF iter  10: F=-54702.191578 eV  dr2=2.12e-5  M=0.000 μB ∫|m|=0.045 μB
SCF iter  19: F=-54702.191682 eV  dr2=5.80e-12  M=0.000 μB ∫|m|=0.000 μB
SCF converged after 19 iterations
Magnetization: 0.0000 μB (116.0000 up, 116.0000 down)
Absolute magnetization: 0.0000 μB (∫|ρ↑−ρ↓|, with the PAW one-centre terms)
E sigma→0 (E₀):  -54702.191682 eV

Our DFT code, spin-polarised r²SCAN, polymorph F3 (state F3-2), seeded moments: opposed 2 (some lines and columns)
Crystal: 36 atoms, lattice volume = 442.134 Å³
Starting moments: Σ|m| = 36 μB on 36 of 36 sites
SCF iter   1: F=-54680.783535 eV  dr2=5.16e1  M=0.000 μB ∫|m|=5.319 μB
SCF iter   2: F=-54697.210496 eV  dr2=1.47e1  M=0.000 μB ∫|m|=4.366 μB
SCF iter  10: F=-54702.191548 eV  dr2=2.39e-5  M=0.000 μB ∫|m|=0.046 μB
SCF iter  19: F=-54702.191682 eV  dr2=1.58e-11  M=0.000 μB ∫|m|=0.000 μB
SCF converged after 19 iterations
Magnetization: 0.0000 μB (116.0000 up, 116.0000 down)
Absolute magnetization: 0.0000 μB (∫|ρ↑−ρ↓|, with the PAW one-centre terms)
E sigma→0 (E₀):  -54702.191682 eV
